# A shear to the peak of the stress for F1-1: Cs5K5Rb6Tl5Au6Cl18F9

Its self-consistent runs, the preliminary ones and those for corrections included. Energies and band edges depend on the cutoff and k-points, and different programs and functionals share no zero. A gap that is reported also takes in k-points off these meshes
| Program | Functional | Cutoff (eV) | Cell | Å³/atom | k-points | Energy (eV) | Band edges on its mesh (eV) | Pressure (GPa) | Largest force (eV/Å) |
| --- | --- | --- | --- | --- | --- | --- | --- | --- | --- |
| Our DFT code | r2scan+rvv10 | 500 | Cs5Rb6K5Tl5Au6Cl18F9 | 28.775 | 6 | −218873.60335 | 3.2143 6.5734 | −0.001 | 0.0045 |
| Our DFT code | r2scan+rvv10 | 500 | Cs5Rb6K5Tl5Au6Cl18F9 | 28.775 | 19 | −218873.60339 | 3.2275 6.5653 | −0.000 | 0.0045 |
| Our DFT code | r2scan+rvv10 | 500 | Cs5Rb6K5Tl5Au6Cl18F9 | 28.775 | 7 | −218873.59853 | 3.2155 6.5868 | 0.019 | 0.0002 |
| Our DFT code | r2scan+rvv10 | 500 | Cs5Rb6K5Tl5Au6Cl18F9 | 29.063 | 7 | −218873.59078 | 3.1144 6.4889 | −0.130 | 0.0010 |
| Our DFT code | r2scan+rvv10 | 500 | Cs5Rb6K5Tl5Au6Cl18F9 | 29.063 | 7 | −218873.58769 | 3.1114 6.4962 | −0.125 | 0.0012 |
| Our DFT code | r2scan+rvv10 | 500 | Cs5Rb6K5Tl5Au6Cl18F9 | 29.063 | 7 | −218873.58963 | 3.1157 6.4856 | −0.138 | 0.0007 |
| Our DFT code | r2scan+rvv10 | 500 | Cs5Rb6K5Tl5Au6Cl18F9 | 28.775 | 7 | −218873.59573 | 3.2175 6.5833 | 0.023 | 0.0008 |
| Our DFT code | r2scan+rvv10 | 500 | Cs5Rb6K5Tl5Au6Cl18F9 | 28.775 | 7 | −218873.59635 | 3.2130 6.5907 | 0.015 | 0.0015 |
| Our DFT code | r2scan+rvv10 | 500 | Cs5Rb6K5Tl5Au6Cl18F9 | 28.809 | 7 | −218873.59879 | 3.2039 6.5739 | −0.001 | 0.0008 |
| Our DFT code | r2scan+rvv10 | 500 | Cs5Rb6K5Tl5Au6Cl18F9 | 28.911 | 7 | −218873.53254 | 3.1538 6.5652 | 0.013 | 0.0006 |
| Our DFT code | r2scan+rvv10 | 500 | Cs5Rb6K5Tl5Au6Cl18F9 | 28.936 | 7 | −218873.53261 | 3.1441 6.5576 | −0.000 | 0.0021 |
| Our DFT code | r2scan+rvv10 | 500 | Cs5Rb6K5Tl5Au6Cl18F9 | 29.104 | 7 | −218873.34304 | 3.0826 6.5328 | 0.022 | 0.0011 |
| Our DFT code | r2scan+rvv10 | 500 | Cs5Rb6K5Tl5Au6Cl18F9 | 29.145 | 7 | −218873.34281 | 3.0667 6.5213 | 0.001 | 0.0019 |
| Our DFT code | r2scan+rvv10 | 500 | Cs5Rb6K5Tl5Au6Cl18F9 | 29.354 | 7 | −218873.06838 | 3.0037 6.4653 | 0.010 | 0.0006 |
| Our DFT code | r2scan+rvv10 | 500 | Cs5Rb6K5Tl5Au6Cl18F9 | 29.377 | 7 | −218873.06777 | 2.9933 6.4596 | −0.000 | 0.0008 |
| Our DFT code | r2scan+rvv10 | 500 | Cs5Rb6K5Tl5Au6Cl18F9 | 29.608 | 7 | −218872.74520 | 2.9182 6.4074 | 0.041 | 0.0003 |
| Our DFT code | r2scan+rvv10 | 500 | Cs5Rb6K5Tl5Au6Cl18F9 | 29.692 | 7 | −218872.76146 | 2.8784 6.3873 | 0.045 | 0.0001 |
| Our DFT code | r2scan+rvv10 | 500 | Cs5Rb6K5Tl5Au6Cl18F9 | 30.009 | 7 | −218872.77006 | 2.7505 6.3141 | −0.105 | 0.0016 |
| Our DFT code | r2scan+rvv10 | 500 | Cs5Rb6K5Tl5Au6Cl18F9 | 29.781 | 7 | −218872.77703 | 2.8382 6.3694 | 0.002 | 0.0012 |
| Our DFT code | r2scan+rvv10 | 500 | Cs5Rb6K5Tl5Au6Cl18F9 | 29.783 | 7 | −218872.77684 | 2.8370 6.3689 | 0.000 | 0.0009 |
| Our DFT code | r2scan+rvv10 | 500 | Cs5Rb6K5Tl5Au6Cl18F9 | 29.261 | 7 | −218873.21398 | 3.0293 6.4920 | 0.000 | 0.0009 |
| Our DFT code | r2scan+rvv10 | 500 | Cs5Rb6K5Tl5Au6Cl18F9 | 29.580 | 7 | −218872.91051 | 2.9198 6.4072 | −0.035 | 0.0010 |
| Our DFT code | r2scan+rvv10 | 500 | Cs5Rb6K5Tl5Au6Cl18F9 | 29.517 | 7 | −218872.91053 | 2.9443 6.4248 | −0.006 | 0.0022 |
| Our DFT code | r2scan+rvv10 | 500 | Cs5Rb6K5Tl5Au6Cl18F9 | 29.503 | 7 | −218872.90964 | 2.9499 6.4281 | 0.001 | 0.0004 |
| Our DFT code | r2scan+rvv10 | 500 | Cs5Rb6K5Tl5Au6Cl18F9 | 29.440 | 7 | −218872.98986 | 2.9723 6.4428 | −0.001 | 0.0004 |
| Our DFT code | r2scan+rvv10 | 500 | Cs5Rb6K5Tl5Au6Cl18F9 | 29.567 | 7 | −218872.82859 | 2.9267 6.4151 | 0.013 | 0.0001 |
| Our DFT code | r2scan+rvv10 | 500 | Cs5Rb6K5Tl5Au6Cl18F9 | 29.594 | 7 | −218872.82968 | 2.9167 6.4076 | 0.003 | 0.0002 |
